# A swap for F1-1: Zn4Cu5Si2

Its self-consistent runs, the preliminary ones and those for corrections included. Energies and band edges depend on the cutoff and k-points, and different programs and functionals share no zero
| Program | Functional | Cutoff (eV) | Cell | Å³/atom | k-points | Energy (eV) | Pressure (GPa) | Largest force (eV/Å) |
| --- | --- | --- | --- | --- | --- | --- | --- | --- |
| Our DFT code | r2scan+rvv10 | 500 | Cu10Zn8Si4 | 12.663 | 14 | −95454.01461 | −0.129 | 0.0402 |
| Our DFT code | r2scan+rvv10 | 500 | Cu10Zn8Si4 | 12.665 | 48 | −95454.11230 | −0.000 | 0.0021 |
| Our DFT code | r2scan+rvv10 | 500 | Cu10Zn8Si4 | 12.665 | 99 | −95454.10231 | 0.001 | 0.0141 |
| Our DFT code | r2scan+rvv10 | 500 | Cu40Si16Zn32 | 12.665 | 7 | −381816.18871 | −0.058 | 0.0039 |
| Our DFT code | r2scan+rvv10 (spin) | 500 | Cu40Si16Zn32 | 12.665 | 7 | −381816.18871 | −0.058 | 0.0039 |
| Our DFT code | r2scan+rvv10 | 500 | Cu40Zn32Si16 | 12.665 | 7 | −381816.20631 | −0.084 | 0.0036 |
| Our DFT code | r2scan+rvv10 (spin) | 500 | Cu40Zn32Si16 | 12.665 | 7 | −381816.20631 | −0.084 | 0.0036 |
| Our DFT code | r2scan+rvv10 | 500 | Cu40Zn32Si16 | 12.665 | 10 | −381816.02643 | −0.031 | 0.0029 |
| Our DFT code | r2scan+rvv10 (spin) | 500 | Cu40Zn32Si16 | 12.665 | 10 | −381816.02643 | −0.031 | 0.0029 |
| Our DFT code | r2scan+rvv10 | 500 | Cu10Zn8Si4 | 12.665 | 160 | −95454.09282 | 0.019 | 0.0102 |
| Our DFT code | r2scan+rvv10 | 500 | Cu10Zn8Si4 | 12.665 | 53 | −95454.10830 |  |  |
| Our DFT code | r2scan+rvv10 | 500 | Cu10Zn8Si4 | 12.665 | 26 | −95454.07872 | 0.024 | 0.0392 |
| Our DFT code | r2scan+rvv10 | 500 | Cu40Zn32Si16 | 12.665 | 40 | −381816.15019 | −0.113 | 0.0615 |
| Our DFT code | r2scan+rvv10 | 500 | Cu40Si16Zn32 | 12.665 | 40 | −381816.13634 | −0.073 | 0.0524 |
| Our DFT code | r2scan+rvv10 | 500 | Cu40Zn32Si16 | 12.665 | 7 | −381816.31776 | 0.013 | 0.0164 |
